# A search for the easiest hydrolysis for S1: CsZnCuF4

Its self-consistent runs, the preliminary ones and those for corrections included. Energies and band edges depend on the cutoff and k-points, and different programs and functionals share no zero
| Program | Functional | Cutoff (eV) | Cell | Å³/atom | k-points | Energy (eV) | Pressure (GPa) | Largest force (eV/Å) |
| --- | --- | --- | --- | --- | --- | --- | --- | --- |
| VASP | r2scan+rvv10 (spin) | 500 | Zn2F4 | 11.515 | 15 | −43.90478 |  | 0.0088 |
| VASP | r2scan+rvv10 | 600 | Zn2F4 | 11.451 | 12 | −43.88317 | −0.113 | 0.0015 |
| VASP | r2scan+rvv10 | 600 | Zn2F4 | 11.451 | 42 | −43.88317 | −0.103 | 0.0016 |
| VASP | r2scan+rvv10 (spin) | 500 | Cs2Cu2F6 | 16.271 | 6 | −114.24222 |  | 0.2403 |
| VASP | r2scan+rvv10 (spin) | 600 | Cs2Cu2F6 | 15.713 | 6 | −114.24158 | 0.119 | 0.0322 |
| VASP | r2scan+rvv10 (spin) | 600 | Cs2Cu2F6 | 15.713 | 21 | −114.24237 | 0.111 | 0.0344 |
| VASP | r2scan+rvv10 | 500 | Cs2Cu2F6 | 15.713 | 12 | −113.78555 |  | 0.1536 |
| VASP | r2scan+rvv10 (spin) | 500 | Cs2Cu2F6 | 15.713 | 12 | −114.27280 |  | 0.0201 |
| VASP | r2scan+rvv10 (spin) | 500 | Cs2Cu2F6 | 15.713 | 12 | −114.39454 |  | 0.0826 |
| VASP | r2scan+rvv10 (spin) | 500 | Cs4Cu4F12 | 15.713 | 10 | −228.82531 |  | 0.0356 |
| VASP | r2scan+rvv10 (spin) | 500 | Cs2Cu2F6 | 15.713 | 13 | −114.27489 |  | 0.0209 |
| VASP | r2scan+rvv10 (spin) | 500 | Cs4Cu4F12 | 15.713 | 10 | −228.54831 |  | 0.0244 |
| VASP | r2scan+rvv10 (spin) | 600 | Cs4Cu4F12 | 15.713 | 15 | −228.75810 | −0.278 | 0.0448 |
| VASP | r2scan+rvv10 (spin) | 500 | Cs3Zn3F9 | 16.471 | 5 | −172.07350 |  | 0.0624 |
| VASP | r2scan+rvv10 | 600 | Cs3Zn3F9 | 16.168 | 4 | −172.04168 | 0.020 | 0.0035 |
| VASP | r2scan+rvv10 | 600 | Cs3Zn3F9 | 16.168 | 16 | −172.04210 | 0.020 | 0.0046 |
| VASP | r2scan+rvv10 | 600 | O1H2 | 650.000 | 1 | −15.06426 | −0.002 | 0.0012 |
| VASP | r2scan+rvv10 | 600 | F1H1 | 975.000 | 1 | −9.02222 | 0.001 | 0.0004 |
| VASP | r2scan+rvv10 (spin) | 500 | Cs8H16F24 | 16.054 | 5 | −439.15054 |  | 0.1308 |
| VASP | r2scan+rvv10 | 600 | Cs8H16F24 | 14.876 | 5 | −439.28326 | −0.013 | 0.0231 |
| VASP | r2scan+rvv10 | 600 | Cs8H16F24 | 14.876 | 12 | −439.28414 | −0.066 | 0.0240 |
| VASP | r2scan+rvv10 (spin) | 500 | Cu4H4O4F4 | 9.806 | 16 | −111.32398 |  | 0.4104 |
| VASP | r2scan+rvv10 (spin) | 600 | Cu4H4O4F4 | 9.600 | 11 | −111.40511 | −0.046 | 0.0205 |
| VASP | r2scan+rvv10 | 500 | Cu4H4O4F4 | 9.600 | 15 | −109.88448 |  | 0.5479 |
| VASP | r2scan+rvv10 (spin) | 500 | Cu4H4O4F4 | 9.600 | 15 | −111.42908 |  | 0.0509 |
| VASP | r2scan+rvv10 (spin) | 500 | Cu4H4O4F4 | 9.600 | 15 | −111.43301 |  | 0.0913 |
| VASP | r2scan+rvv10 (spin) | 500 | Cu4H4O4F4 | 9.600 | 15 | −111.41675 |  | 0.1301 |
| VASP | r2scan+rvv10 (spin) | 600 | Cu4H4O4F4 | 9.600 | 50 | −111.40832 | 0.050 | 0.0553 |
| VASP | r2scan+rvv10 (spin) | 500 | Cu6H4O4F8 | 10.267 | 10 | −154.78005 |  | 0.4929 |
| VASP | r2scan+rvv10 (spin) | 600 | Cu6H4O4F8 | 9.797 | 8 | −154.93504 | 0.205 | 0.0150 |
| VASP | r2scan+rvv10 | 500 | Cu6H4O4F8 | 9.797 | 10 | −152.63464 |  | 0.5153 |
| VASP | r2scan+rvv10 (spin) | 500 | Cu6H4O4F8 | 9.797 | 10 | −154.99096 |  | 0.0646 |
| VASP | r2scan+rvv10 (spin) | 500 | Cu6H4O4F8 | 9.797 | 10 | −154.92854 |  | 0.1316 |
| VASP | r2scan+rvv10 (spin) | 500 | Cu6H4O4F8 | 9.797 | 10 | −155.01558 |  | 0.1153 |
| VASP | r2scan+rvv10 (spin) | 500 | Cu6H4O4F8 | 9.797 | 10 | −155.02044 |  | 0.1384 |
| VASP | r2scan+rvv10 (spin) | 600 | Cu6H4O4F8 | 9.797 | 33 | −154.96431 | 0.052 | 0.1147 |
| VASP | r2scan+rvv10 (spin) | 500 | Zn4F4H4O4 | 8.947 | 12 | −111.46768 |  | 0.1228 |
| VASP | r2scan+rvv10 | 600 | Zn4F4H4O4 | 8.855 | 10 | −111.45727 | 0.010 | 0.0061 |
| VASP | r2scan+rvv10 | 600 | Zn4F4H4O4 | 8.855 | 36 | −111.45751 | −0.009 | 0.0067 |
